# Molecular dynamics: survival, melting and thermal motion: Ga2Ir3Pb3O12, polymorph S77

The nominal charges in Ga2Ir3Pb3O12 are Ga +3, Ir +4, Pb +2 and O -2.

Heating polymorph S77 at 20 K/ps and zero pressure in the learned potential (320 atoms, classical nuclei, and no surface, so a crystal superheats); ± is the standard error over runs, or half the step between readings if larger
run   mean order stays under 0.25 (K)  all atoms flow (K)  run ended (K)
1     2440                             2440                2680, flowing
2     2360                             2400                2640, flowing
3     2520                             2440                2720, flowing
mean  2440 ± 46                        2427 ± 20

The melt less the crystal, both at 1760 K; ± is from five blocks of 8 ps in all, doubled for their correlation, and leaves out slower swings of the melt, which may not have settled in so short a run
enthalpy, the heat of melting (meV/atom)  209 ± 20
change of volume (Å³/atom)                2.73 ± 0.20

A slab of the crystal beside its melt, which began as a third of the box, 40 ps at each temperature after 4 ps of settling; the rise is between the run's first and last 6 ps, so it misses what melted sooner and can be small where the slab has gone; ± is from the enthalpy's scatter, allowing for its correlation; only growth shows that a run is below the melting point, since a slab can stand this long above it
T (K)  enthalpy's rise (% of the heat of melting)  slab's atoms still in place, steadiest element (%)  melt on the lattice (%)
1410   -8 ± 2                                      100                                                 9 to 6
1590   -13 ± 4                                     98                                                  11 to 10
1760   0 ± 4                                       95                                                  8 to 8
1940   7 ± 4                                       84                                                  6 to 8
2120   66 ± 5                                      6                                                   6 to 3
2290   61 ± 7                                      1                                                   2 to 3

Fixed temperatures, 50 ps each; ± is from five blocks; the enthalpy is from the crystal at rest; order is 1 at rest, and falls to 0 in a liquid but also where whole layers slide or groups turn; moves are over the last 40 ps, after settling; relaxed is the last frame at 0 K against the start
T set (K)  found (K)  enthalpy (meV/atom)  V (Å³/atom)     mean order  elements' order  atoms beyond 2 Å, 6 Å (%)  relaxed (meV/atom)
300        297        76.8 ± 0.9           12.753 ± 0.004  0.97        0.91 to 1.00     0, 0                       -1.1
675        671        175.6 ± 1.6          12.922 ± 0.007  0.89        0.75 to 0.98     0, 0                       -3.1
1050       1047       280.7 ± 2.8          13.129 ± 0.024  0.86        0.71 to 0.96     1, 0                       -1.0
1400       1374       374.0 ± 7.3          13.257 ± 0.035  0.81        0.70 to 0.95     0, 0                       -1.3
1775       1762       500.2 ± 3.5          13.676 ± 0.033  0.66        0.44 to 0.88     6, 0                       16.4

Straight lines through the runs set at 300, 675, 1050 and 1400 K, against the temperatures found
volume expansion (10⁻⁶/K)  37 ± 2
heat capacity (k/atom)     3.21 ± 0.07

Motion with no defects put in: the thermal factor B at 300 K, which is 8π² times an atom's variance along one direction, among those that kept to one site; and the moves from start to end of 40 ps at 1775 K; D is an upper limit where under two atoms went 6 Å
element  B (Å²)       atoms in B  atoms beyond 2 Å  beyond 6 Å  D (cm²/s)
O        0.50 ± 0.01  192         10 of 192         0           not resolved
Ga       0.38 ± 0.01  32          0 of 32           0           not resolved
Ir       0.25 ± 0.01  48          0 of 48           0           not resolved
Pb       1.11 ± 0.06  48          10 of 48          0           at most 1.29e-6 ± 2.53e-7

Wall time and hardware
Molecular dynamics (heating, beside the melt, fixed temperatures) in the learned potential, 320 to 960 atoms, 476808 configurations: 2332 s on one NVIDIA H100 shared with up to 1 other run
